# The study of a defect for F1-1: BaSrHgPbO4

Its self-consistent runs, the preliminary ones and those for corrections included. Energies and band edges depend on the cutoff and k-points, and different programs and functionals share no zero. A gap that is reported also takes in k-points off these meshes
| Program | Functional | Cutoff (eV) | Cell | Å³/atom | k-points | Energy (eV) | Band edges on its mesh (eV) | Pressure (GPa) | Largest force (eV/Å) |
| --- | --- | --- | --- | --- | --- | --- | --- | --- | --- |
| Our DFT code | r2scan+rvv10 | 500 | Ba1Sr1Pb1Hg1O4 | 19.245 | 23 | −37536.49146 | 8.0213 10.6791 | −0.165 | 0.0578 |
| Our DFT code | r2scan+rvv10 | 500 | Ba1Sr1Pb1Hg1O4 | 19.207 | 23 | −37536.49176 | 8.0555 10.7138 | −0.004 | 0.0026 |
| Our DFT code | r2scan+rvv10 | 500 | Ba1Sr1Pb1Hg1O4 | 19.207 | 80 | −37536.49178 | 8.0757 10.7593 | −0.004 | 0.0026 |
| Our DFT code | r2scan (the frozen core as stored) | 500 | Ba1Sr1Pb1Hg1O4 | 19.207 | 23 | −37547.66192 | 8.0706 10.7694 | 1.186 | 0.0224 |
| Our DFT code | r2scan (the frozen core as stored) | 500 | Ba1Sr1Pb1Hg1O4 | 19.207 | 80 | −37547.66191 | 8.1057 10.8147 | 1.186 | 0.0223 |
| Our DFT code | r2scan (the frozen core as stored) | 500 | Ba1Sr1Pb1Hg1O4 | 19.207 | 80 | −37547.66191 | 8.1057 10.8147 |  |  |
| Our DFT code | hse06 (the frozen core as stored) | 500 | Ba1Sr1Pb1Hg1O4 | 19.207 | 25 | −37500.57797 | 7.6315 11.0132 |  |  |
| Our DFT code | r2scan (the frozen core as stored) | 500 | Ba1Sr1Pb1Hg1O4 | 19.207 | 40 | −37547.66192 | 8.0882 10.8425 | 1.186 | 0.0223 |
| VASP | r2scan | 420 | Ba1Sr1Pb1Hg1O4 | 19.207 | 40 | −186.39332 |  | 1.143 | 0.3128 |
| VASP | r2scan+rvv10 | 420 | Ba1Sr1Pb1Hg1O4 | 19.207 | 40 | −184.54355 |  | 0.133 | 0.3376 |
| Our DFT code | r2scan | 500 | Ba1Sr1Pb1Hg1O4 | 19.207 | 23 | −37547.66964 | 8.0703 10.7688 | 1.189 | 0.0187 |
| Our DFT code | r2scan | 500 | Ba1Sr1Pb1Hg1O4 | 19.207 | 80 | −37547.66963 | 8.1053 10.8140 | 1.189 | 0.0186 |
| Our DFT code | r2scan | 500 | Ba1Sr1Pb1Hg1O4 | 19.207 | 23 | −37547.66964 | 8.0703 10.7688 |  |  |
| Our DFT code | r2scan | 500 | Ba1Sr1Pb1Hg1O4 | 19.207 | 36 | −37547.66964 | 8.1010 10.7688 |  |  |
| VASP | r2scan+rvv10 | 420 | Ba1 | 65.100 | 47 | −26.19049 |  | −0.203 | 0.0000 |
| VASP | r2scan+rvv10 | 420 | F2 | 764.940 | 1 | −5.53649 |  | −0.132 | 0.5779 |
| VASP | r2scan+rvv10 | 420 | Hg1 | 26.759 | 231 | −49.05232 |  | −0.765 | 0.0000 |
| VASP | r2scan+rvv10 | 420 | Pb1 | 31.126 | 72 | −55.89972 |  | −0.529 | 0.0000 |
| VASP | r2scan+rvv10 | 420 | Sr1 | 56.701 | 45 | −14.82894 |  | −0.125 | 0.0000 |
| Our DFT code | r2scan+rvv10 (spin) | 500 | Ba2Pb1O4 | 17.839 | 14 | −26120.64060 | 8.1252 9.8613 | −1.698 | 0.1029 |
| Our DFT code | r2scan+rvv10 | 500 | Ba2Pb1O4 | 17.528 | 12 | −26120.65423 | 8.2871 10.1485 | 0.008 | 0.0035 |
| Our DFT code | r2scan+rvv10 | 500 | Ba2Pb1O4 | 17.528 | 38 | −26120.65417 | 8.3708 10.1486 | 0.008 | 0.0035 |
| Our DFT code | r2scan+rvv10 (spin) | 500 | Sr4Pb2O8 | 15.705 | 16 | −42607.48006 | 7.6114 9.4256 | −1.455 | 0.0345 |
| Our DFT code | r2scan+rvv10 | 500 | Sr4Pb2O8 | 15.484 | 12 | −42607.49273 | 7.7562 9.6462 | 0.024 | 0.0328 |
| Our DFT code | r2scan+rvv10 | 500 | Sr4Pb2O8 | 15.484 | 42 | −42607.49448 | 7.7929 9.6461 | 0.026 | 0.0317 |
| Our DFT code | r2scan+rvv10 (spin) | 500 | Sr1F2 | 16.284 | 16 | −5179.39385 | 2.5098 9.9262 | −1.466 | 0.0000 |
| Our DFT code | r2scan+rvv10 | 500 | Sr1F2 | 15.991 | 10 | −5179.39829 | 2.6224 10.1857 | −0.129 | 0.0000 |
| Our DFT code | r2scan+rvv10 | 500 | Sr1F2 | 15.991 | 35 | −5179.39828 | 2.6565 10.1857 | −0.129 | 0.0000 |
| Our DFT code | r2scan+rvv10 (spin) | 500 | Ba4Pb4O8 | 22.471 | 14 | −76078.55539 | 6.5729 9.4951 | −1.368 | 0.0439 |
| Our DFT code | r2scan+rvv10 | 500 | Ba4Pb4O8 | 21.305 | 10 | −76078.64459 | 7.1467 9.8815 | 0.023 | 0.0241 |
| Our DFT code | r2scan+rvv10 | 500 | Ba4Pb4O8 | 21.305 | 40 | −76078.64443 | 7.1526 9.9597 | 0.024 | 0.0241 |
| Our DFT code | r2scan+rvv10 (spin) | 500 | Ba2Pb6O8 | 21.251 | 9 | −87982.54346 | 7.2676 9.6713 | −1.401 | 0.0237 |
| Our DFT code | r2scan+rvv10 | 500 | Ba2Pb6O8 | 20.266 | 9 | −87982.61869 | 7.8423 10.2717 | 0.071 | 0.0297 |
| Our DFT code | r2scan+rvv10 | 500 | Ba2Pb6O8 | 20.266 | 20 | −87982.61952 | 7.8422 10.2717 | 0.070 | 0.0302 |

Its other runs
| Program | Run | Functional | Cutoff or basis | Atoms | k-mesh | Charge | Energy (eV) | Levels round the gap (eV) |
| --- | --- | --- | --- | --- | --- | --- | --- | --- |
| VASP | supercell | pbesol | 420 eV | 64 | one point |  | −349.16205 | 1.518 1.520 4.043 4.250 |
| VASP | supercell | pbesol | 420 eV | 64 | one point | +1 | −349.23776 | 1.546 1.553 3.231 4.115 |
| VASP | supercell | pbesol | 420 eV | 64 | one point | +1 | −349.53630 | 1.502 1.512 3.304 4.151 |
| VASP | supercell | pbesol | 420 eV | 64 | one point | +1 | −350.38323 | 1.565 1.575 4.009 4.162 |
| VASP | supercell | pbesol | 420 eV | 64 | one point | -1 | −343.24888 | 1.609 2.923 3.981 4.041 |
| VASP | supercell | pbesol | 420 eV | 64 | one point | -1 | −343.50870 | 1.869 2.657 3.971 4.131 |
| VASP | supercell | pbesol | 420 eV | 64 | one point | -1 | −343.51847 | 1.884 2.647 3.967 4.141 |
| VASP | supercell | pbesol | 420 eV | 64 | one point | -1 | −344.13253 | 1.636 2.512 4.033 4.197 |
| VASP | supercell | pbesol | 420 eV | 64 | one point | -1 | −343.51361 | 1.881 2.667 3.972 4.130 |
| VASP | supercell | pbesol | 420 eV | 64 | one point |  | −346.85603 | 1.527 2.700 4.060 4.217; 1.550 1.561 3.176 4.068 |
| VASP | supercell | pbesol | 420 eV | 64 | one point |  | −346.85585 | 1.520 2.672 4.068 4.224; 1.539 1.552 3.150 4.075 |
| VASP | supercell | pbesol | 420 eV | 64 | one point |  | −346.85577 | 1.526 2.691 4.066 4.220; 1.548 1.558 3.166 4.074 |
| VASP | supercell | r2scan+rvv10 | 420 eV | 64 | one point |  | −1476.44658 | 1.846 1.850 4.729 4.949 |
| VASP | supercell | r2scan+rvv10 | 420 eV | 64 | one point | +1 | −1478.57995 | 1.905 1.923 4.687 4.839 |
| VASP | supercell | r2scan+rvv10 | 420 eV | 64 | one point | -1 | −1471.29214 | 2.000 2.939 4.712 4.871 |
| VASP | supercell | r2scan+rvv10 | 420 eV | 64 | one point |  | −1474.56194 | 1.855 2.975 4.749 4.879; 1.874 1.888 3.865 4.758 |
| VASP | supercell | pbesol | 420 eV | 64 | one point |  | −349.15970 | 1.519 1.521 4.040 4.252 |
